# Tests for magnetic moments: TaVCu18As3PO24

The nominal charges in TaVCu18As3PO24 are Ta +5, V +5, Cu +1, As +5, P +5 and O -2.

Our DFT code, spin-polarised r²SCAN, polymorph F2 (state F2-12), seeded moments: parallel (some lines and columns)
Crystal: 48 atoms, lattice volume = 550.004 Å³
Starting moments: Σ|m| = 48 μB on 48 of 48 sites
SCF iter   1: F=-161154.376968 eV  dr2=7.67e1  M=2.676 μB ∫|m|=8.982 μB
SCF iter   2: F=-161198.676443 eV  dr2=2.48e1  M=0.250 μB ∫|m|=5.733 μB
SCF iter  15: F=-161211.721525 eV  dr2=9.98e-5  M=0.000 μB ∫|m|=0.025 μB
SCF iter  28: F=-161211.721569 eV  dr2=1.81e-10  M=0.000 μB ∫|m|=0.000 μB
SCF converged after 28 iterations
Magnetization: 0.0000 μB (281.0000 up, 281.0000 down)
Absolute magnetization: 0.0000 μB (∫|ρ↑−ρ↓|, with the PAW one-centre terms)
E sigma→0 (E₀):  -161211.721569 eV

Our DFT code, spin-polarised r²SCAN, polymorph F2 (state F2-12), seeded moments: opposed 1 (some lines and columns)
Crystal: 48 atoms, lattice volume = 550.004 Å³
Starting moments: Σ|m| = 48 μB on 48 of 48 sites
SCF iter   1: F=-161164.732363 eV  dr2=6.53e1  M=0.000 μB ∫|m|=9.540 μB
SCF iter   2: F=-161201.842588 eV  dr2=1.81e1  M=0.000 μB ∫|m|=7.966 μB
SCF iter  15: F=-161211.721433 eV  dr2=3.54e-5  M=0.000 μB ∫|m|=0.062 μB
SCF iter  28: F=-161211.721569 eV  dr2=1.45e-10  M=0.000 μB ∫|m|=0.000 μB
SCF converged after 28 iterations
Magnetization: 0.0000 μB (281.0000 up, 281.0000 down)
Absolute magnetization: 0.0001 μB (∫|ρ↑−ρ↓|, with the PAW one-centre terms)
E sigma→0 (E₀):  -161211.721569 eV

Our DFT code, spin-polarised r²SCAN, polymorph F2 (state F2-12), seeded moments: opposed 2 (some lines and columns)
Crystal: 48 atoms, lattice volume = 550.004 Å³
Starting moments: Σ|m| = 48 μB on 48 of 48 sites
SCF iter   1: F=-161164.832580 eV  dr2=6.53e1  M=-0.000 μB ∫|m|=9.028 μB
SCF iter   2: F=-161201.861915 eV  dr2=1.81e1  M=-0.000 μB ∫|m|=7.526 μB
SCF iter  15: F=-161211.721487 eV  dr2=2.51e-5  M=0.000 μB ∫|m|=0.052 μB
SCF iter  29: F=-161211.721569 eV  dr2=1.22e-10  M=0.000 μB ∫|m|=0.000 μB
SCF converged after 29 iterations
Magnetization: 0.0000 μB (281.0000 up, 281.0000 down)
Absolute magnetization: 0.0001 μB (∫|ρ↑−ρ↓|, with the PAW one-centre terms)
E sigma→0 (E₀):  -161211.721569 eV

Our DFT code, spin-polarised r²SCAN, polymorph F3 (state F3-35), seeded moments: parallel (some lines and columns)
Crystal: 48 atoms, lattice volume = 602.926 Å³
Starting moments: Σ|m| = 48 μB on 48 of 48 sites
SCF iter   1: F=-161154.340546 eV  dr2=7.85e1  M=1.992 μB ∫|m|=8.541 μB
SCF iter   2: F=-161196.187264 eV  dr2=2.90e1  M=0.149 μB ∫|m|=5.813 μB
SCF iter  14: F=-161211.642774 eV  dr2=5.93e-4  M=0.000 μB ∫|m|=0.083 μB
SCF iter  27: F=-161211.643017 eV  dr2=6.28e-10  M=0.000 μB ∫|m|=0.000 μB
SCF converged after 27 iterations
Magnetization: 0.0000 μB (281.0000 up, 281.0000 down)
Absolute magnetization: 0.0001 μB (∫|ρ↑−ρ↓|, with the PAW one-centre terms)
E sigma→0 (E₀):  -161211.643017 eV

Our DFT code, spin-polarised r²SCAN, polymorph F3 (state F3-35), seeded moments: opposed 1 (some lines and columns)
Crystal: 48 atoms, lattice volume = 602.926 Å³
Starting moments: Σ|m| = 48 μB on 48 of 48 sites
SCF iter   1: F=-161160.512771 eV  dr2=7.17e1  M=0.000 μB ∫|m|=8.971 μB
SCF iter   2: F=-161198.924691 eV  dr2=2.24e1  M=-0.000 μB ∫|m|=7.613 μB
SCF iter  14: F=-161211.642687 eV  dr2=3.33e-4  M=0.000 μB ∫|m|=0.084 μB
SCF iter  27: F=-161211.643017 eV  dr2=1.52e-10  M=0.000 μB ∫|m|=0.000 μB
SCF converged after 27 iterations
Magnetization: 0.0000 μB (281.0000 up, 281.0000 down)
Absolute magnetization: 0.0001 μB (∫|ρ↑−ρ↓|, with the PAW one-centre terms)
E sigma→0 (E₀):  -161211.643017 eV

Our DFT code, spin-polarised r²SCAN, polymorph F3 (state F3-35), seeded moments: opposed 2 (some lines and columns)
Crystal: 48 atoms, lattice volume = 602.926 Å³
Starting moments: Σ|m| = 48 μB on 48 of 48 sites
SCF iter   1: F=-161160.375773 eV  dr2=7.19e1  M=-0.000 μB ∫|m|=8.712 μB
SCF iter   2: F=-161199.164969 eV  dr2=2.22e1  M=-0.000 μB ∫|m|=7.260 μB
SCF iter  14: F=-161211.642833 eV  dr2=2.55e-4  M=0.000 μB ∫|m|=0.058 μB
SCF iter  27: F=-161211.643017 eV  dr2=2.31e-10  M=0.000 μB ∫|m|=0.000 μB
SCF converged after 27 iterations
Magnetization: 0.0000 μB (281.0000 up, 281.0000 down)
Absolute magnetization: 0.0001 μB (∫|ρ↑−ρ↓|, with the PAW one-centre terms)
E sigma→0 (E₀):  -161211.643017 eV

Our DFT code, spin-polarised r²SCAN, polymorph F1 (state F1-1), seeded moments: parallel (some lines and columns)
Crystal: 48 atoms, lattice volume = 589.065 Å³
Starting moments: Σ|m| = 48 μB on 48 of 48 sites
SCF iter   1: F=-161145.180932 eV  dr2=9.08e1  M=2.627 μB ∫|m|=8.686 μB
SCF iter   2: F=-161190.398915 eV  dr2=3.84e1  M=0.663 μB ∫|m|=6.092 μB
SCF iter  14: F=-161212.072974 eV  dr2=5.89e-4  M=0.000 μB ∫|m|=0.047 μB
SCF iter  27: F=-161212.074219 eV  dr2=1.30e-9  M=0.000 μB ∫|m|=0.000 μB
SCF converged after 27 iterations
Magnetization: 0.0000 μB (281.0000 up, 281.0000 down)
Absolute magnetization: 0.0001 μB (∫|ρ↑−ρ↓|, with the PAW one-centre terms)
E sigma→0 (E₀):  -161212.074219 eV

Our DFT code, spin-polarised r²SCAN, polymorph F1 (state F1-1), seeded moments: opposed 1 (some lines and columns)
Crystal: 48 atoms, lattice volume = 589.065 Å³
Starting moments: Σ|m| = 48 μB on 48 of 48 sites
SCF iter   1: F=-161152.169639 eV  dr2=8.36e1  M=0.000 μB ∫|m|=9.639 μB
SCF iter   2: F=-161196.340860 eV  dr2=2.78e1  M=0.000 μB ∫|m|=7.908 μB
SCF iter  14: F=-161212.074062 eV  dr2=1.33e-4  M=0.000 μB ∫|m|=0.066 μB
SCF iter  27: F=-161212.074219 eV  dr2=2.12e-10  M=0.000 μB ∫|m|=0.000 μB
SCF converged after 27 iterations
Magnetization: 0.0000 μB (281.0000 up, 281.0000 down)
Absolute magnetization: 0.0001 μB (∫|ρ↑−ρ↓|, with the PAW one-centre terms)
E sigma→0 (E₀):  -161212.074219 eV

Our DFT code, spin-polarised r²SCAN, polymorph F1 (state F1-1), seeded moments: opposed 2 (some lines and columns)
Crystal: 48 atoms, lattice volume = 589.065 Å³
Starting moments: Σ|m| = 48 μB on 48 of 48 sites
SCF iter   1: F=-161152.284503 eV  dr2=8.36e1  M=-0.000 μB ∫|m|=8.964 μB
SCF iter   2: F=-161196.341884 eV  dr2=2.79e1  M=0.000 μB ∫|m|=7.371 μB
SCF iter  14: F=-161212.074115 eV  dr2=1.30e-4  M=0.000 μB ∫|m|=0.055 μB
SCF iter  27: F=-161212.074219 eV  dr2=8.17e-11  M=0.000 μB ∫|m|=0.000 μB
SCF converged after 27 iterations
Magnetization: 0.0000 μB (281.0000 up, 281.0000 down)
Absolute magnetization: 0.0001 μB (∫|ρ↑−ρ↓|, with the PAW one-centre terms)
E sigma→0 (E₀):  -161212.074219 eV

Our DFT code, spin-polarised r²SCAN, polymorph S23, seeded moments: parallel (some lines and columns)
Crystal: 48 atoms, lattice volume = 596.630 Å³
Starting moments: Σ|m| = 48 μB on 48 of 48 sites
SCF iter   1: F=-161156.664502 eV  dr2=7.75e1  M=0.626 μB ∫|m|=7.822 μB
SCF iter   2: F=-161194.393718 eV  dr2=3.19e1  M=0.108 μB ∫|m|=5.794 μB
SCF iter  14: F=-161211.923650 eV  dr2=2.40e-4  M=0.000 μB ∫|m|=0.048 μB
SCF iter  26: F=-161211.923837 eV  dr2=7.86e-10  M=0.000 μB ∫|m|=0.000 μB
SCF converged after 26 iterations
Magnetization: 0.0000 μB (281.0000 up, 281.0000 down)
Absolute magnetization: 0.0001 μB (∫|ρ↑−ρ↓|, with the PAW one-centre terms)
E sigma→0 (E₀):  -161211.923837 eV

Our DFT code, spin-polarised r²SCAN, polymorph S23, seeded moments: opposed 1 (some lines and columns)
Crystal: 48 atoms, lattice volume = 596.630 Å³
Starting moments: Σ|m| = 48 μB on 48 of 48 sites
SCF iter   1: F=-161157.169793 eV  dr2=7.60e1  M=0.000 μB ∫|m|=8.771 μB
SCF iter   2: F=-161198.550675 eV  dr2=2.37e1  M=0.000 μB ∫|m|=7.346 μB
SCF iter  14: F=-161211.923723 eV  dr2=1.68e-4  M=0.000 μB ∫|m|=0.050 μB
SCF iter  27: F=-161211.923837 eV  dr2=8.06e-11  M=0.000 μB ∫|m|=0.000 μB
SCF converged after 27 iterations
Magnetization: 0.0000 μB (281.0000 up, 281.0000 down)
Absolute magnetization: 0.0001 μB (∫|ρ↑−ρ↓|, with the PAW one-centre terms)
E sigma→0 (E₀):  -161211.923837 eV

Our DFT code, spin-polarised r²SCAN, polymorph S23, seeded moments: opposed 2 (some lines and columns)
Crystal: 48 atoms, lattice volume = 596.630 Å³
Starting moments: Σ|m| = 48 μB on 48 of 48 sites
SCF iter   1: F=-161156.571175 eV  dr2=7.66e1  M=0.000 μB ∫|m|=9.375 μB
SCF iter   2: F=-161198.576969 eV  dr2=2.37e1  M=0.000 μB ∫|m|=7.729 μB
SCF iter  15: F=-161211.923776 eV  dr2=5.01e-5  M=0.000 μB ∫|m|=0.039 μB
SCF iter  28: F=-161211.923837 eV  dr2=5.13e-11  M=0.000 μB ∫|m|=0.000 μB
SCF converged after 28 iterations
Magnetization: 0.0000 μB (281.0000 up, 281.0000 down)
Absolute magnetization: 0.0001 μB (∫|ρ↑−ρ↓|, with the PAW one-centre terms)
E sigma→0 (E₀):  -161211.923837 eV

Our DFT code, spin-polarised r²SCAN, polymorph S52, seeded moments: parallel (some lines and columns)
Crystal: 48 atoms, lattice volume = 607.388 Å³
Starting moments: Σ|m| = 48 μB on 48 of 48 sites
SCF iter   1: F=-161161.117539 eV  dr2=7.26e1  M=0.250 μB ∫|m|=7.754 μB
SCF iter   2: F=-161198.089738 eV  dr2=2.53e1  M=0.248 μB ∫|m|=5.864 μB
SCF iter  13: F=-161211.831908 eV  dr2=1.08e-3  M=0.000 μB ∫|m|=0.079 μB
SCF iter  25: F=-161211.832373 eV  dr2=1.37e-9  M=0.000 μB ∫|m|=0.000 μB
SCF converged after 25 iterations
Magnetization: 0.0000 μB (281.0000 up, 281.0000 down)
Absolute magnetization: 0.0001 μB (∫|ρ↑−ρ↓|, with the PAW one-centre terms)
E sigma→0 (E₀):  -161211.832373 eV

Our DFT code, spin-polarised r²SCAN, polymorph S52, seeded moments: opposed 1 (some lines and columns)
Crystal: 48 atoms, lattice volume = 607.388 Å³
Starting moments: Σ|m| = 48 μB on 48 of 48 sites
SCF iter   1: F=-161160.449087 eV  dr2=7.20e1  M=0.000 μB ∫|m|=9.411 μB
SCF iter   2: F=-161199.768842 eV  dr2=2.18e1  M=0.000 μB ∫|m|=8.010 μB
SCF iter  14: F=-161211.832181 eV  dr2=1.84e-4  M=0.000 μB ∫|m|=0.065 μB
SCF iter  26: F=-161211.832373 eV  dr2=1.30e-10  M=0.000 μB ∫|m|=0.000 μB
SCF converged after 26 iterations
Magnetization: 0.0000 μB (281.0000 up, 281.0000 down)
Absolute magnetization: 0.0001 μB (∫|ρ↑−ρ↓|, with the PAW one-centre terms)
E sigma→0 (E₀):  -161211.832373 eV

Our DFT code, spin-polarised r²SCAN, polymorph S52, seeded moments: opposed 2 (some lines and columns)
Crystal: 48 atoms, lattice volume = 607.388 Å³
Starting moments: Σ|m| = 48 μB on 48 of 48 sites
SCF iter   1: F=-161160.730539 eV  dr2=7.19e1  M=0.000 μB ∫|m|=8.466 μB
SCF iter   2: F=-161199.636983 eV  dr2=2.20e1  M=0.000 μB ∫|m|=7.171 μB
SCF iter  13: F=-161211.832219 eV  dr2=3.39e-4  M=0.000 μB ∫|m|=0.049 μB
SCF iter  25: F=-161211.832373 eV  dr2=6.15e-11  M=0.000 μB ∫|m|=0.000 μB
SCF converged after 25 iterations
Magnetization: 0.0000 μB (281.0000 up, 281.0000 down)
Absolute magnetization: 0.0001 μB (∫|ρ↑−ρ↓|, with the PAW one-centre terms)
E sigma→0 (E₀):  -161211.832373 eV

Our DFT code, spin-polarised r²SCAN, polymorph S73, seeded moments: parallel (some lines and columns)
Crystal: 48 atoms, lattice volume = 548.169 Å³
Starting moments: Σ|m| = 48 μB on 48 of 48 sites
SCF iter   1: F=-161130.230880 eV  dr2=1.03e2  M=4.279 μB ∫|m|=10.132 μB
SCF iter   2: F=-161193.888237 eV  dr2=3.08e1  M=0.250 μB ∫|m|=5.779 μB
SCF iter  15: F=-161211.732401 eV  dr2=9.04e-5  M=0.000 μB ∫|m|=0.028 μB
SCF iter  28: F=-161211.732442 eV  dr2=3.22e-10  M=0.000 μB ∫|m|=0.000 μB
SCF converged after 28 iterations
Magnetization: 0.0000 μB (281.0000 up, 281.0000 down)
Absolute magnetization: 0.0002 μB (∫|ρ↑−ρ↓|, with the PAW one-centre terms)
E sigma→0 (E₀):  -161211.732442 eV

Our DFT code, spin-polarised r²SCAN, polymorph S73, seeded moments: opposed 1 (some lines and columns)
Crystal: 48 atoms, lattice volume = 548.169 Å³
Starting moments: Σ|m| = 48 μB on 48 of 48 sites
SCF iter   1: F=-161155.136357 eV  dr2=7.58e1  M=0.000 μB ∫|m|=9.826 μB
SCF iter   2: F=-161197.278180 eV  dr2=2.52e1  M=0.000 μB ∫|m|=7.659 μB
SCF iter  15: F=-161211.732245 eV  dr2=5.35e-5  M=0.000 μB ∫|m|=0.083 μB
SCF iter  29: F=-161211.732442 eV  dr2=2.08e-10  M=0.000 μB ∫|m|=0.000 μB
SCF converged after 29 iterations
Magnetization: 0.0000 μB (281.0000 up, 281.0000 down)
Absolute magnetization: 0.0001 μB (∫|ρ↑−ρ↓|, with the PAW one-centre terms)
E sigma→0 (E₀):  -161211.732442 eV

Our DFT code, spin-polarised r²SCAN, polymorph S73, seeded moments: opposed 2 (some lines and columns)
Crystal: 48 atoms, lattice volume = 548.169 Å³
Starting moments: Σ|m| = 48 μB on 48 of 48 sites
SCF iter   1: F=-161153.266354 eV  dr2=7.79e1  M=-1.344 μB ∫|m|=9.948 μB
SCF iter   2: F=-161196.642861 eV  dr2=2.63e1  M=-0.001 μB ∫|m|=7.792 μB
SCF iter  15: F=-161211.731928 eV  dr2=2.21e-4  M=0.000 μB ∫|m|=0.128 μB
SCF iter  29: F=-161211.732442 eV  dr2=2.51e-10  M=0.000 μB ∫|m|=0.000 μB
SCF converged after 29 iterations
Magnetization: 0.0000 μB (281.0000 up, 281.0000 down)
Absolute magnetization: 0.0001 μB (∫|ρ↑−ρ↓|, with the PAW one-centre terms)
E sigma→0 (E₀):  -161211.732442 eV

Our DFT code, spin-polarised r²SCAN, polymorph S9, seeded moments: parallel (some lines and columns)
Crystal: 48 atoms, lattice volume = 592.920 Å³
Starting moments: Σ|m| = 48 μB on 48 of 48 sites
SCF iter   1: F=-161144.505519 eV  dr2=9.04e1  M=2.131 μB ∫|m|=8.578 μB
SCF iter   2: F=-161193.187267 eV  dr2=3.47e1  M=0.001 μB ∫|m|=5.767 μB
SCF iter  14: F=-161212.108670 eV  dr2=1.90e-4  M=0.000 μB ∫|m|=0.044 μB
SCF iter  26: F=-161212.108793 eV  dr2=8.90e-10  M=0.000 μB ∫|m|=0.000 μB
SCF converged after 26 iterations
Magnetization: 0.0000 μB (281.0000 up, 281.0000 down)
Absolute magnetization: 0.0001 μB (∫|ρ↑−ρ↓|, with the PAW one-centre terms)
E sigma→0 (E₀):  -161212.108793 eV

Our DFT code, spin-polarised r²SCAN, polymorph S9, seeded moments: opposed 1 (some lines and columns)
Crystal: 48 atoms, lattice volume = 592.920 Å³
Starting moments: Σ|m| = 48 μB on 48 of 48 sites
SCF iter   1: F=-161154.316555 eV  dr2=8.01e1  M=0.000 μB ∫|m|=9.764 μB
SCF iter   2: F=-161197.795238 eV  dr2=2.54e1  M=0.000 μB ∫|m|=8.197 μB
SCF iter  15: F=-161212.108652 eV  dr2=4.07e-5  M=0.000 μB ∫|m|=0.065 μB
SCF iter  28: F=-161212.108793 eV  dr2=5.96e-11  M=0.000 μB ∫|m|=0.000 μB
SCF converged after 28 iterations
Magnetization: 0.0000 μB (281.0000 up, 281.0000 down)
Absolute magnetization: 0.0001 μB (∫|ρ↑−ρ↓|, with the PAW one-centre terms)
E sigma→0 (E₀):  -161212.108793 eV

Our DFT code, spin-polarised r²SCAN, polymorph S9, seeded moments: opposed 2 (some lines and columns)
Crystal: 48 atoms, lattice volume = 592.920 Å³
Starting moments: Σ|m| = 48 μB on 48 of 48 sites
SCF iter   1: F=-161154.948439 eV  dr2=7.96e1  M=0.000 μB ∫|m|=8.815 μB
SCF iter   2: F=-161197.983063 eV  dr2=2.53e1  M=0.000 μB ∫|m|=7.278 μB
SCF iter  14: F=-161212.108685 eV  dr2=1.95e-4  M=0.000 μB ∫|m|=0.037 μB
SCF iter  27: F=-161212.108793 eV  dr2=4.38e-11  M=0.000 μB ∫|m|=0.000 μB
SCF converged after 27 iterations
Magnetization: 0.0000 μB (281.0000 up, 281.0000 down)
Absolute magnetization: 0.0001 μB (∫|ρ↑−ρ↓|, with the PAW one-centre terms)
E sigma→0 (E₀):  -161212.108793 eV
